# Phonons of S1 in DFT: Mn3Sn2SO9

Calculated with VASP (r²SCAN+rVV10) and phonopy.

## The displacements

| Run | Atom | Displacement (Å) | Energy above the undisplaced cell (meV) | Restoring force over displacement (eV/Å²) | Electronic steps |
| --- | --- | --- | --- | --- | --- |
| 1 | O 1 | −0.0190 −0.0063 0.0001 | 2.15 | 9.362 | 25 |
| 2 | O 1 | 0.0026 0.0000 −0.0198 | 1.55 | 7.327 | 25 |
| 3 | O 1 | 0.0000 −0.0200 0.0000 | 2.68 | 13.976 | 26 |
| 4 | O 3 | −0.0190 −0.0063 0.0001 | 2.50 | 13.922 | 25 |
| 5 | O 3 | 0.0026 0.0000 −0.0198 | 2.66 | 13.088 | 25 |
| 6 | O 3 | 0.0000 −0.0200 0.0000 | 2.81 | 13.849 | 25 |
| 7 | O 5 | −0.0190 −0.0063 0.0001 | 2.87 | 12.894 | 25 |
| 8 | O 5 | 0.0026 0.0000 −0.0198 | 2.26 | 11.056 | 25 |
| 9 | O 5 | 0.0000 −0.0200 0.0000 | 3.36 | 17.195 | 25 |
| 10 | O 7 | −0.0190 −0.0063 0.0001 | 1.65 | 10.058 | 27 |
| 11 | O 7 | 0.0026 0.0000 −0.0198 | 1.95 | 10.252 | 26 |
| 12 | O 7 | 0.0000 −0.0200 0.0000 | 1.73 | 9.536 | 26 |
| 13 | O 9 | −0.0190 −0.0063 0.0001 | 2.42 | 11.979 | 25 |
| 14 | O 9 | 0.0026 0.0000 −0.0198 | 2.56 | 12.855 | 27 |
| 15 | O 9 | 0.0000 −0.0200 0.0000 | 1.80 | 8.851 | 25 |
| 16 | O 11 | −0.0190 −0.0063 0.0001 | 2.34 | 13.442 | 25 |
| 17 | O 11 | 0.0026 0.0000 −0.0198 | 1.35 | 7.154 | 25 |
| 18 | O 11 | 0.0000 −0.0200 0.0000 | 2.67 | 13.939 | 25 |
| 19 | O 13 | −0.0190 −0.0063 0.0001 | 2.35 | 11.704 | 25 |
| 20 | O 13 | 0.0026 0.0000 −0.0198 | 3.42 | 17.114 | 25 |
| 21 | O 13 | 0.0000 −0.0200 0.0000 | 2.44 | 12.089 | 25 |
| 22 | O 15 | −0.0190 −0.0063 0.0001 | 1.30 | 8.075 | 25 |
| 23 | O 15 | 0.0026 0.0000 −0.0198 | 2.08 | 10.669 | 25 |
| 24 | O 15 | 0.0000 −0.0200 0.0000 | 3.35 | 17.184 | 25 |
| 25 | O 17 | −0.0190 −0.0063 0.0001 | 2.42 | 10.854 | 25 |
| 26 | O 17 | 0.0026 0.0000 −0.0198 | 2.22 | 10.555 | 25 |
| 27 | O 17 | 0.0000 −0.0200 0.0000 | 1.74 | 9.557 | 26 |
| 28 | O 19 | −0.0190 −0.0063 0.0001 | 3.92 | 17.959 | 27 |
| 29 | O 19 | 0.0026 0.0000 −0.0198 | 2.47 | 12.627 | 25 |
| 30 | O 19 | 0.0000 −0.0200 0.0000 | 2.79 | 13.808 | 26 |
| 31 | O 21 | −0.0190 −0.0063 0.0001 | 1.77 | 9.992 | 25 |
| 32 | O 21 | 0.0026 0.0000 −0.0198 | 4.05 | 20.595 | 25 |
| 33 | O 21 | 0.0000 −0.0200 0.0000 | 2.83 | 15.432 | 25 |
| 34 | O 23 | −0.0190 −0.0063 0.0001 | 1.72 | 8.192 | 26 |
| 35 | O 23 | 0.0026 0.0000 −0.0198 | 4.56 | 22.482 | 25 |
| 36 | O 23 | 0.0000 −0.0200 0.0000 | 2.83 | 15.452 | 25 |
| 37 | O 25 | −0.0190 −0.0063 0.0001 | 4.46 | 21.818 | 26 |
| 38 | O 25 | 0.0026 0.0000 −0.0198 | 1.84 | 8.532 | 25 |
| 39 | O 25 | 0.0000 −0.0200 0.0000 | 6.49 | 32.678 | 26 |
| 40 | O 27 | −0.0190 −0.0063 0.0001 | 0.99 | 5.737 | 25 |
| 41 | O 27 | 0.0026 0.0000 −0.0198 | 1.56 | 8.409 | 26 |
| 42 | O 27 | 0.0000 −0.0200 0.0000 | 6.49 | 32.691 | 25 |
| 43 | O 29 | −0.0190 −0.0063 0.0001 | 2.34 | 10.512 | 27 |
| 44 | O 29 | 0.0026 0.0000 −0.0198 | 2.07 | 10.117 | 25 |
| 45 | O 29 | 0.0000 −0.0200 0.0000 | 2.63 | 12.971 | 25 |
| 46 | O 31 | −0.0190 −0.0063 0.0001 | 2.02 | 11.208 | 25 |
| 47 | O 31 | 0.0026 0.0000 −0.0198 | 3.77 | 18.579 | 25 |
| 48 | O 31 | 0.0000 −0.0200 0.0000 | 2.95 | 14.021 | 26 |
| 49 | O 33 | −0.0190 −0.0063 0.0001 | 3.59 | 16.565 | 25 |
| 50 | O 33 | 0.0026 0.0000 −0.0198 | 3.47 | 17.591 | 26 |
| 51 | O 33 | 0.0000 −0.0200 0.0000 | 2.94 | 14.005 | 25 |
| 52 | O 35 | −0.0190 −0.0063 0.0001 | 2.81 | 15.140 | 25 |
| 53 | O 35 | 0.0026 0.0000 −0.0198 | 2.03 | 10.344 | 25 |
| 54 | O 35 | 0.0000 −0.0200 0.0000 | 2.64 | 12.950 | 25 |
| 55 | S 37 | −0.0190 −0.0063 0.0001 | 7.03 | 36.003 | 25 |
| 56 | S 37 | 0.0026 0.0000 −0.0198 | 7.09 | 34.518 | 26 |
| 57 | S 37 | 0.0000 −0.0200 0.0000 | 9.38 | 46.265 | 27 |
| 58 | S 39 | −0.0190 −0.0063 0.0001 | 9.09 | 43.955 | 25 |
| 59 | S 39 | 0.0026 0.0000 −0.0198 | 6.84 | 35.189 | 26 |
| 60 | S 39 | 0.0000 −0.0200 0.0000 | 9.39 | 46.254 | 25 |
| 61 | Mn 41 | −0.0190 −0.0063 0.0001 | 1.93 | 9.485 | 26 |
| 62 | Mn 41 | 0.0026 0.0000 −0.0198 | 0.96 | 5.664 | 26 |
| 63 | Mn 41 | 0.0000 −0.0200 0.0000 | 1.80 | 7.781 | 25 |
| 64 | Mn 43 | −0.0190 −0.0063 0.0001 | 1.65 | 8.168 | 26 |
| 65 | Mn 43 | 0.0026 0.0000 −0.0198 | 0.96 | 6.040 | 25 |
| 66 | Mn 43 | 0.0000 −0.0200 0.0000 | 2.35 | 11.555 | 25 |
| 67 | Mn 45 | −0.0190 −0.0063 0.0001 | 1.44 | 7.322 | 25 |
| 68 | Mn 45 | 0.0026 0.0000 −0.0198 | 1.48 | 6.312 | 25 |
| 69 | Mn 45 | 0.0000 −0.0200 0.0000 | 2.31 | 11.395 | 25 |
| 70 | Mn 47 | −0.0190 −0.0063 0.0001 | 2.16 | 10.464 | 25 |
| 71 | Mn 47 | 0.0026 0.0000 −0.0198 | 1.13 | 4.791 | 26 |
| 72 | Mn 47 | 0.0000 −0.0200 0.0000 | 1.74 | 7.501 | 26 |
| 73 | Mn 49 | −0.0190 −0.0063 0.0001 | 2.34 | 11.576 | 25 |
| 74 | Mn 49 | 0.0026 0.0000 −0.0198 | 1.90 | 7.812 | 26 |
| 75 | Mn 49 | 0.0000 −0.0200 0.0000 | 1.36 | 5.998 | 26 |
| 76 | Mn 51 | −0.0190 −0.0063 0.0001 | 1.60 | 8.160 | 24 |
| 77 | Mn 51 | 0.0026 0.0000 −0.0198 | 1.31 | 8.334 | 25 |
| 78 | Mn 51 | 0.0000 −0.0200 0.0000 | 1.35 | 5.936 | 25 |
| 79 | Sn 53 | −0.0190 −0.0063 0.0001 | 4.89 | 24.073 | 25 |
| 80 | Sn 53 | 0.0026 0.0000 −0.0198 | 5.26 | 25.725 | 26 |
| 81 | Sn 53 | 0.0000 −0.0200 0.0000 | 7.12 | 35.472 | 25 |
| 82 | Sn 55 | −0.0190 −0.0063 0.0001 | 4.45 | 21.688 | 26 |
| 83 | Sn 55 | 0.0026 0.0000 −0.0198 | 4.53 | 22.880 | 25 |
| 84 | Sn 55 | 0.0000 −0.0200 0.0000 | 6.23 | 31.241 | 26 |
| 85 | Sn 57 | −0.0190 −0.0063 0.0001 | 4.45 | 22.875 | 27 |
| 86 | Sn 57 | 0.0026 0.0000 −0.0198 | 4.70 | 23.315 | 26 |
| 87 | Sn 57 | 0.0000 −0.0200 0.0000 | 6.22 | 31.154 | 25 |
| 88 | Sn 59 | −0.0190 −0.0063 0.0001 | 3.87 | 19.774 | 25 |
| 89 | Sn 59 | 0.0026 0.0000 −0.0198 | 4.98 | 25.566 | 25 |
| 90 | Sn 59 | 0.0000 −0.0200 0.0000 | 7.08 | 35.471 | 26 |
| 91 | O 1 | 0.0190 0.0063 −0.0001 | 1.56 | 9.179 | 27 |
| 92 | O 1 | −0.0026 0.0000 0.0198 | 1.34 | 7.146 | 25 |
| 93 | O 1 | 0.0000 0.0200 0.0000 | 3.00 | 14.456 | 25 |
| 94 | O 3 | 0.0190 0.0063 −0.0001 | 3.11 | 14.139 | 25 |
| 95 | O 3 | −0.0026 0.0000 0.0198 | 2.48 | 12.625 | 25 |
| 96 | O 3 | 0.0000 0.0200 0.0000 | 2.60 | 13.217 | 25 |
| 97 | O 5 | 0.0190 0.0063 −0.0001 | 2.25 | 12.652 | 25 |
| 98 | O 5 | −0.0026 0.0000 0.0198 | 2.08 | 10.681 | 25 |
| 99 | O 5 | 0.0000 0.0200 0.0000 | 3.31 | 16.160 | 25 |
| 100 | O 7 | 0.0190 0.0063 −0.0001 | 2.38 | 10.052 | 25 |
| 101 | O 7 | −0.0026 0.0000 0.0198 | 2.21 | 10.555 | 25 |
| 102 | O 7 | 0.0000 0.0200 0.0000 | 2.09 | 9.564 | 25 |
| 103 | O 9 | 0.0190 0.0063 −0.0001 | 2.44 | 12.373 | 25 |
| 104 | O 9 | −0.0026 0.0000 0.0198 | 2.57 | 12.863 | 25 |
| 105 | O 9 | 0.0000 0.0200 0.0000 | 1.72 | 8.809 | 25 |
| 106 | O 11 | 0.0190 0.0063 −0.0001 | 3.08 | 13.615 | 26 |
| 107 | O 11 | −0.0026 0.0000 0.0198 | 1.54 | 7.348 | 27 |
| 108 | O 11 | 0.0000 0.0200 0.0000 | 3.00 | 14.420 | 25 |
| 109 | O 13 | 0.0190 0.0063 −0.0001 | 2.33 | 11.701 | 27 |
| 110 | O 13 | −0.0026 0.0000 0.0198 | 3.42 | 17.120 | 25 |
| 111 | O 13 | 0.0000 0.0200 0.0000 | 2.38 | 11.955 | 25 |
| 112 | O 15 | 0.0190 0.0063 −0.0001 | 1.95 | 8.173 | 25 |
| 113 | O 15 | −0.0026 0.0000 0.0198 | 2.26 | 11.063 | 26 |
| 114 | O 15 | 0.0000 0.0200 0.0000 | 3.32 | 16.159 | 25 |
| 115 | O 17 | 0.0190 0.0063 −0.0001 | 1.86 | 10.542 | 26 |
| 116 | O 17 | −0.0026 0.0000 0.0198 | 1.95 | 10.270 | 25 |
| 117 | O 17 | 0.0000 0.0200 0.0000 | 2.09 | 9.581 | 25 |
| 118 | O 19 | 0.0190 0.0063 −0.0001 | 3.26 | 17.942 | 25 |
| 119 | O 19 | −0.0026 0.0000 0.0198 | 2.66 | 13.062 | 26 |
| 120 | O 19 | 0.0000 0.0200 0.0000 | 2.60 | 13.193 | 25 |
| 121 | O 21 | 0.0190 0.0063 −0.0001 | 2.26 | 10.194 | 27 |
| 122 | O 21 | −0.0026 0.0000 0.0198 | 4.56 | 22.482 | 26 |
| 123 | O 21 | 0.0000 0.0200 0.0000 | 3.21 | 14.790 | 25 |
| 124 | O 23 | 0.0190 0.0063 −0.0001 | 1.55 | 8.203 | 27 |
| 125 | O 23 | −0.0026 0.0000 0.0198 | 4.05 | 20.585 | 25 |
| 126 | O 23 | 0.0000 0.0200 0.0000 | 3.21 | 14.797 | 26 |
| 127 | O 25 | 0.0190 0.0063 −0.0001 | 4.49 | 22.881 | 25 |
| 128 | O 25 | −0.0026 0.0000 0.0198 | 1.55 | 8.397 | 26 |
| 129 | O 25 | 0.0000 0.0200 0.0000 | 7.30 | 36.297 | 25 |
| 130 | O 27 | 0.0190 0.0063 −0.0001 | 1.33 | 5.839 | 25 |
| 131 | O 27 | −0.0026 0.0000 0.0198 | 1.83 | 8.538 | 27 |
| 132 | O 27 | 0.0000 0.0200 0.0000 | 7.29 | 36.308 | 25 |
| 133 | O 29 | 0.0190 0.0063 −0.0001 | 1.81 | 10.317 | 26 |
| 134 | O 29 | −0.0026 0.0000 0.0198 | 2.02 | 10.354 | 26 |
| 135 | O 29 | 0.0000 0.0200 0.0000 | 2.68 | 13.606 | 25 |
| 136 | O 31 | 0.0190 0.0063 −0.0001 | 2.44 | 11.064 | 25 |
| 137 | O 31 | −0.0026 0.0000 0.0198 | 3.47 | 17.598 | 25 |
| 138 | O 31 | 0.0000 0.0200 0.0000 | 2.68 | 14.125 | 25 |
| 139 | O 33 | 0.0190 0.0063 −0.0001 | 2.86 | 15.688 | 27 |
| 140 | O 33 | −0.0026 0.0000 0.0198 | 3.77 | 18.578 | 25 |
| 141 | O 33 | 0.0000 0.0200 0.0000 | 2.68 | 14.063 | 27 |
| 142 | O 35 | 0.0190 0.0063 −0.0001 | 3.38 | 15.865 | 25 |
| 143 | O 35 | −0.0026 0.0000 0.0198 | 2.07 | 10.121 | 25 |
| 144 | O 35 | 0.0000 0.0200 0.0000 | 2.66 | 13.574 | 27 |
| 145 | S 37 | 0.0190 0.0063 −0.0001 | 7.67 | 37.546 | 25 |
| 146 | S 37 | −0.0026 0.0000 0.0198 | 6.85 | 35.183 | 25 |
| 147 | S 37 | 0.0000 0.0200 0.0000 | 8.52 | 43.322 | 26 |
| 148 | S 39 | 0.0190 0.0063 −0.0001 | 8.09 | 41.986 | 25 |
| 149 | S 39 | −0.0026 0.0000 0.0198 | 7.09 | 34.526 | 27 |
| 150 | S 39 | 0.0000 0.0200 0.0000 | 8.52 | 43.321 | 26 |
| 151 | Mn 41 | 0.0190 0.0063 −0.0001 | 1.91 | 9.972 | 25 |
| 152 | Mn 41 | −0.0026 0.0000 0.0198 | 1.15 | 4.834 | 25 |
| 153 | Mn 41 | 0.0000 0.0200 0.0000 | 1.44 | 8.039 | 26 |
| 154 | Mn 43 | 0.0190 0.0063 −0.0001 | 1.49 | 7.684 | 26 |
| 155 | Mn 43 | −0.0026 0.0000 0.0198 | 1.49 | 6.259 | 25 |
| 156 | Mn 43 | 0.0000 0.0200 0.0000 | 2.23 | 10.977 | 25 |
| 157 | Mn 45 | 0.0190 0.0063 −0.0001 | 1.56 | 7.712 | 25 |
| 158 | Mn 45 | −0.0026 0.0000 0.0198 | 0.96 | 5.970 | 25 |
| 159 | Mn 45 | 0.0000 0.0200 0.0000 | 2.18 | 10.918 | 25 |
| 160 | Mn 47 | 0.0190 0.0063 −0.0001 | 1.96 | 10.315 | 26 |
| 161 | Mn 47 | −0.0026 0.0000 0.0198 | 0.95 | 5.661 | 25 |
| 162 | Mn 47 | 0.0000 0.0200 0.0000 | 1.38 | 8.098 | 27 |
| 163 | Mn 49 | 0.0190 0.0063 −0.0001 | 2.20 | 11.337 | 25 |
| 164 | Mn 49 | −0.0026 0.0000 0.0198 | 1.30 | 8.325 | 26 |
| 165 | Mn 49 | 0.0000 0.0200 0.0000 | 1.21 | 6.811 | 25 |
| 166 | Mn 51 | 0.0190 0.0063 −0.0001 | 1.60 | 8.030 | 26 |
| 167 | Mn 51 | −0.0026 0.0000 0.0198 | 1.91 | 7.784 | 25 |
| 168 | Mn 51 | 0.0000 0.0200 0.0000 | 1.20 | 6.844 | 26 |
| 169 | Sn 53 | 0.0190 0.0063 −0.0001 | 4.64 | 23.673 | 25 |
| 170 | Sn 53 | −0.0026 0.0000 0.0198 | 4.98 | 25.556 | 25 |
| 171 | Sn 53 | 0.0000 0.0200 0.0000 | 7.17 | 36.054 | 25 |
| 172 | Sn 55 | 0.0190 0.0063 −0.0001 | 4.24 | 21.762 | 25 |
| 173 | Sn 55 | −0.0026 0.0000 0.0198 | 4.70 | 23.285 | 25 |
| 174 | Sn 55 | 0.0000 0.0200 0.0000 | 6.25 | 31.238 | 26 |
| 175 | Sn 57 | 0.0190 0.0063 −0.0001 | 4.71 | 22.959 | 25 |
| 176 | Sn 57 | −0.0026 0.0000 0.0198 | 4.53 | 22.879 | 26 |
| 177 | Sn 57 | 0.0000 0.0200 0.0000 | 6.23 | 31.138 | 27 |
| 178 | Sn 59 | 0.0190 0.0063 −0.0001 | 4.03 | 19.750 | 25 |
| 179 | Sn 59 | −0.0026 0.0000 0.0198 | 5.27 | 25.744 | 25 |
| 180 | Sn 59 | 0.0000 0.0200 0.0000 | 7.18 | 35.932 | 25 |

## The run that the report quotes

```
DAV:  21    -0.731997478483E+03   -0.30933E-04   -0.88798E-05 19144   0.729E-02    0.118E-02
DAV:  22    -0.731997475722E+03    0.27614E-05   -0.23154E-05 14056   0.452E-02    0.880E-03
DAV:  23    -0.731997489668E+03   -0.13946E-04   -0.76324E-06 11328   0.304E-02    0.451E-03
DAV:  24    -0.731997497565E+03   -0.78973E-05   -0.37411E-06 10512   0.215E-02    0.266E-03
DAV:  25    -0.731997499971E+03   -0.24060E-05   -0.14439E-06  9176   0.167E-02    0.287E-03
DAV:  26    -0.731997502797E+03   -0.28256E-05   -0.10116E-06  8776   0.128E-02    0.191E-03
DAV:  27    -0.731997502454E+03    0.34292E-06   -0.82182E-07  8576   0.117E-02
   1 F= -.73199750E+03 E0= -.73199750E+03  d E =-.561488E-28  mag=    60.0000
```

```
  FREE ENERGIE OF THE ION-ELECTRON SYSTEM (eV)
  ---------------------------------------------------
  free  energy   TOTEN  =      -731.99750245 eV

  energy  without entropy=     -731.99750245  energy(sigma->0) =     -731.99750245
 POSITION                                       TOTAL-FORCE (eV/Angst)
 -----------------------------------------------------------------------------------
     -5.02344    -11.79963     -5.41322         0.022941     -0.008650      0.002586
     -5.02344     -6.45321     -5.41322         0.010956      0.003410      0.002563
     -7.15694     -8.24321     -5.61396        -0.020674      0.004875     -0.001674
     -7.15694     -2.89679     -5.61396        -0.026729     -0.002463     -0.008634
     -0.06690     -2.80095     -1.40381         0.014674     -0.000251      0.004771
     -0.06690     -8.14737     -1.40381         0.025945     -0.001239     -0.000784
     -2.17356     -1.11827     -4.47229        -0.017161     -0.015867     -0.020513
     -2.17356     -6.46469     -4.47229        -0.015743     -0.005388     -0.005526
      0.55582     -2.91363     -4.31250        -0.002134      0.007027     -0.001214
      0.55582     -8.26005     -4.31250         0.005729      0.002400      0.000806
     -1.91285     -3.77999     -3.18773        -0.016777      0.001749     -0.003952
     -1.91285     -9.12642     -3.18773        -0.014226     -0.008008     -0.004406
      0.00000     -0.25608      0.00000        -0.006282     -0.005675      0.008294
      0.00000     -5.60250      0.00000        -0.000165      0.011114     -0.000221
     -6.86938    -10.82058     -7.19714        -0.006054     -0.009781      0.000695
     -6.86938     -5.47416     -7.19714        -0.024978      0.003002     -0.004482
     -4.76273     -9.13790     -4.12866         0.013039     -0.016332      0.011573
     -4.76273     -3.79148     -4.12866         0.017448     -0.008737      0.008316
      0.22066     -0.22357     -2.98699         0.020216     -0.002966      0.002125
      0.22066     -5.56999     -2.98699         0.020284      0.004848      0.001305
     -4.96888    -11.69592     -2.17460        -0.004607     -0.017433      0.003306
     -4.96888     -6.34950     -2.17460        -0.013609     -0.009357     -0.008773
     -1.96740     -3.67629     -6.42635         0.009773     -0.000981      0.006670
     -1.96740     -9.02271     -6.42635        -0.047625     -0.204544     -0.147888
     -5.37453     -3.18015     -1.26715         0.011796     -0.005567      0.009420
     -5.37453     -8.52657     -1.26715         0.004136     -0.013602      0.010522
     -1.56175    -11.19978     -7.33380         0.273064     -0.557847      0.143771
     -1.56175     -5.85336     -7.33380        -0.011281      0.005848     -0.007872
     -4.85139     -8.93627     -6.87240         0.009409     -0.002781     -0.002939
     -4.85139     -3.58985     -6.87240         0.012230      0.003199      0.003074
     -4.62513    -11.84739     -8.51391        -0.009618     -0.004232      0.002347
     -4.62513     -6.50097     -8.51391        -0.018982      0.008728      0.004583
     -2.31115     -3.82776     -0.08704         0.014952      0.015483     -0.002331
     -2.31115     -9.17418     -0.08704        -0.073807     -0.134792      0.052740
     -2.08490     -0.91664     -1.72855        -0.015157     -0.013389      0.006341
     -2.08490     -6.26306     -1.72855        -0.011580      0.007089     -0.004890
     -2.19698     -9.90598     -7.70655        -0.145472      0.938458     -0.038824
     -2.19698     -4.53956     -7.70655        -0.015231     -0.006700      0.006772
     -4.73930     -1.86635     -0.89440        -0.000533      0.013487     -0.017046
     -4.73930     -7.21277     -0.89440         0.029081      0.009805     -0.002110
     -3.44243     -2.54808     -5.34052        -0.005208      0.002223      0.003942
     -3.44243     -7.89450     -5.34052         0.027057     -0.008408     -0.025942
     -6.54422     -9.88687     -0.19541        -0.001218      0.005002     -0.014404
     -6.54422     -4.54045     -0.19541         0.006177     -0.004760     -0.014212
     -0.39207     -1.86724     -8.40554         0.039437     -0.046280     -0.016490
     -0.39207     -7.21366     -8.40554        -0.025050     -0.032932      0.021356
     -3.49386    -10.56771     -3.26043        -0.002847      0.025262      0.003253
     -3.49386     -5.22129     -3.26043        -0.000990      0.007072      0.005100
     -6.08383    -12.78835     -3.66618        -0.006420      0.008437      0.021322
     -6.08383     -7.44193     -3.66618        -0.001722      0.003714      0.022098
     -0.85246     -4.76872     -4.93477         0.002001      0.000351     -0.020387
     -0.85246    -10.11514     -4.93477        -0.008417      0.046013     -0.013387
     -0.88953     -4.63814     -1.53982         0.007650     -0.009809      0.005895
     -0.88953     -9.98456     -1.53982        -0.025349      0.039424      0.024507
     -0.87210     -1.97612     -3.14854         0.011320     -0.006529      0.000227
     -0.87210     -7.32254     -3.14854         0.002595     -0.007637     -0.000951
     -6.06418     -9.99574     -5.45241        -0.009271      0.002735     -0.001002
     -6.06418     -4.64932     -5.45241        -0.001729     -0.009569      0.004874
     -6.04675    -12.65777     -7.06113        -0.008096      0.011287     -0.006294
     -6.04675     -7.31135     -7.06113         0.002830     -0.009533     -0.008003
 -----------------------------------------------------------------------------------
    total drift:                               -0.003202      0.019863     -0.001025
```

## Frequencies at the wave vectors that the supercell holds, in THz

(0.500, 0.500, 0.000): 1.88 2.24 2.43 2.61 2.87 3.02 3.11 3.27 3.40 3.58 3.70 3.71 3.85 3.97 4.02 4.14 4.26 4.31 4.43 4.57 4.82 4.91 5.17 5.20 5.37 5.39 5.90 6.05 6.19 6.31 6.43 6.59 6.91 7.07 7.18 7.23 7.45 7.73 7.84 8.02 8.18 8.25 8.26 8.45 8.66 8.92 9.24 9.34 9.50 9.52 9.69 9.90 10.71 11.17 11.77 11.93 12.20 12.53 13.02 13.15 13.59 14.17 14.49 14.68 14.95 15.05 15.48 15.51 15.67 15.96 16.07 16.36 16.57 16.73 17.33 17.61 18.02 18.24 18.38 18.47 18.58 19.23 19.42 20.65 23.06 23.20 25.71 25.79 30.50 30.63

Further known sources of error: the phonons' missing dipole–dipole term.
